# A search for the first reaction for F1-1: BaReMo5

Its self-consistent runs, the preliminary ones and those for corrections included. Energies and band edges depend on the cutoff and k-points, and different programs and functionals share no zero
| Program | Functional | Cutoff (eV) | Cell | Å³/atom | k-points | Energy (eV) | Pressure (GPa) | Largest force (eV/Å) |
| --- | --- | --- | --- | --- | --- | --- | --- | --- |
| VASP | r2scan+rvv10 (spin) | 500 | Re24Mo5 | 15.180 | 4 | −1426.47902 |  | 0.2404 |
| VASP | r2scan+rvv10 | 600 | Re24Mo5 | 15.059 | 4 | −1426.83970 | 0.002 | 0.0057 |
| VASP | r2scan+rvv10 (spin) | 500 | Re24Mo5 | 15.059 | 8 | −1426.44969 |  | 0.0378 |
| VASP | r2scan+rvv10 | 500 | Re24Mo5 | 15.059 | 8 | −1426.44972 |  | 0.0390 |
| VASP | r2scan+rvv10 | 600 | Re24Mo5 | 15.059 | 10 | −1426.73277 | −0.006 | 0.0755 |
| VASP | r2scan+rvv10 (spin) | 500 | Al10O16 | 9.125 | 8 | −240.58110 |  | 0.3450 |
| VASP | r2scan+rvv10 (spin) | 600 | Al10O16 | 9.067 | 8 | −240.60409 | 0.069 | 0.0064 |
| VASP | r2scan+rvv10 | 500 | Al10O16 | 9.067 | 10 | −240.20850 |  | 0.4607 |
| VASP | r2scan+rvv10 (spin) | 500 | Al10O16 | 9.067 | 10 | −240.61186 |  | 0.0063 |
| VASP | r2scan+rvv10 (spin) | 500 | Al10O16 | 9.067 | 10 | −240.59540 |  | 0.0713 |
| VASP | r2scan+rvv10 (spin) | 500 | Al10O16 | 9.067 | 18 | −240.40103 |  | 0.2469 |
| VASP | r2scan+rvv10 (spin) | 600 | Al10O16 | 9.067 | 24 | −240.60616 | 0.078 | 0.0062 |
| VASP | r2scan+rvv10 (spin) | 500 | Al4O6 | 8.514 | 13 | −95.09788 |  | 0.0294 |
| VASP | r2scan+rvv10 | 600 | Al4O6 | 8.441 | 10 | −95.10422 | 0.030 | 0.0027 |
| VASP | r2scan+rvv10 | 600 | Al4O6 | 8.441 | 32 | −95.10554 | 0.064 | 0.0028 |
| VASP | r2scan+rvv10 (spin) | 500 | Al4O6 | 9.364 | 20 | −94.79500 |  | 0.0631 |
| VASP | r2scan+rvv10 | 600 | Al4O6 | 9.300 | 13 | −94.79479 | 0.026 | 0.0050 |
| VASP | r2scan+rvv10 | 600 | Al4O6 | 9.300 | 69 | −94.79678 | 0.013 | 0.0050 |
| VASP | r2scan+rvv10 (spin) | 500 | Al16O24 | 8.998 | 8 | −379.15759 |  | 0.0680 |
| VASP | r2scan+rvv10 | 600 | Al16O24 | 8.921 | 6 | −379.18509 | −0.020 | 0.0148 |
| VASP | r2scan+rvv10 | 600 | Al16O24 | 8.921 | 18 | −379.18873 | 0.034 | 0.0150 |
| VASP | r2scan+rvv10 (spin) | 500 | Al2Mo6 | 15.232 | 8 | −175.13577 |  | 0.0000 |
| VASP | r2scan+rvv10 | 600 | Al2Mo6 | 15.060 | 8 | −175.18179 | 0.285 | 0.0000 |
| VASP | r2scan+rvv10 (spin) | 500 | Al2Mo6 | 15.060 | 19 | −175.16669 |  | 0.0000 |
| VASP | r2scan+rvv10 | 500 | Al2Mo6 | 15.060 | 19 | −175.16669 |  | 0.0000 |
| VASP | r2scan+rvv10 | 600 | Al2Mo6 | 15.060 | 28 | −175.21096 | −0.323 | 0.0000 |
| VASP | r2scan+rvv10 (spin) | 500 | Ba1O1 | 21.256 | 10 | −38.77653 |  | 0.0000 |
| VASP | r2scan+rvv10 | 600 | Ba1O1 | 21.052 | 8 | −38.77646 | −0.031 | 0.0000 |
| VASP | r2scan+rvv10 | 600 | Ba1O1 | 21.052 | 29 | −38.77855 | −0.047 | 0.0000 |
| VASP | r2scan+rvv10 (spin) | 500 | Ba12Al4O16 | 19.305 | 5 | −541.48011 |  | 0.2728 |
| VASP | r2scan+rvv10 (spin) | 600 | Ba12Al4O16 | 19.349 | 8 | −541.56134 | −0.006 | 0.0062 |
| VASP | r2scan+rvv10 | 500 | Ba12Al4O16 | 19.349 | 10 | −540.81059 |  | 0.1517 |
| VASP | r2scan+rvv10 (spin) | 500 | Ba12Al4O16 | 19.349 | 10 | −541.54350 |  | 0.0097 |
| VASP | r2scan+rvv10 (spin) | 600 | Ba12Al4O16 | 19.349 | 24 | −541.54411 | 0.001 | 0.0069 |
